# A search under pressure: LiLaYGe3Se9Cl

DFT here is VASP in r²SCAN+rVV10.

P1 at 2.5 GPa, as DFT relaxed it:
P1; a 7.067, b 7.245, c 8.626, α 103.9, β 103.5, γ 104.9
Li 0.514 0.744 0.123
La 0.679 0.365 0.813
Y 0.085 0.026 0.061
Ge 0.658 0.296 0.250
Ge 0.133 0.615 0.657
Ge 0.087 0.053 0.544
Se 0.350 0.909 0.627
Se 0.456 0.032 0.311
Se 0.412 0.362 0.056
Se 0.128 0.641 0.928
Se 0.934 0.348 0.145
Se 0.902 0.861 0.273
Se 0.905 0.070 0.733
Se 0.778 0.549 0.526
Se 0.288 0.378 0.542
Cl 0.661 0.764 0.900
Li has 5 Se/Cl at 2.40–2.65 Å; La has 8 Se/Cl at 2.85–3.27 Å; Y has 7 Se/Cl at 2.79–2.96 Å; Ge has 4 Se at 2.28–2.43 Å.

VASP's OSZICAR for P1 at 2.5 GPa, and the stress from its OUTCAR, to which the script adds a correction for the finite basis (the Pulay stress):
       N       E                     dE             d eps       ncg     rms          rms(c)
DAV:   1    -0.244152269953E+03   -0.24415E+03   -0.34940E+00  7576   0.137E+01    0.229E+00
DAV:   2    -0.244116928402E+03    0.35342E-01   -0.36858E-01  8272   0.607E+00    0.204E+00
DAV:   3    -0.244113265136E+03    0.36633E-02   -0.58511E-02  8448   0.179E+00    0.113E+00
DAV:   4    -0.244114148797E+03   -0.88366E-03   -0.12816E-02  8128   0.717E-01    0.404E-01
DAV:   5    -0.244114870287E+03   -0.72149E-03   -0.26850E-03  8136   0.328E-01    0.154E-01
DAV:   6    -0.244114809456E+03    0.60831E-04   -0.30642E-04  8096   0.180E-01    0.105E-01
DAV:   7    -0.244114824491E+03   -0.15035E-04   -0.17767E-04  6344   0.519E-02    0.219E-02
DAV:   8    -0.244114810372E+03    0.14119E-04   -0.18109E-05  5288   0.411E-02    0.199E-02
DAV:   9    -0.244114805072E+03    0.53000E-05   -0.18975E-05  4800   0.300E-02    0.694E-03
DAV:  10    -0.244114805499E+03   -0.42620E-06   -0.34716E-06  3448   0.229E-02
   1 F= -.24411481E+03 E0= -.24411481E+03  d E =-.144319E-22
  in kB      24.57199    24.44538    24.42337     0.02874     0.11584    -0.08894
  external pressure =       24.48 kB  Pullay stress =        0.00 kB

P2 at 2.5 GPa, as DFT relaxed it:
Cm; a 29.962, b 3.821, c 6.967, α 90.0, β 103.3, γ 90.0
Li 2a 0.197 0.500 0.244
La 2a 0.341 0.500 0.681
Y 2a 0.006 0.500 0.560
Ge 2a 0.145 0.000 0.740
Ge 2a 0.006 0.000 0.025
Ge 2a 0.301 0.000 0.229
Se 2a 0.376 0.000 0.413
Se 2a 0.072 0.000 0.525
Se 2a 0.464 0.500 0.264
Se 2a 0.181 0.500 0.620
Se 2a 0.273 0.500 0.013
Se 2a 0.056 0.500 0.012
Se 2a 0.452 0.500 0.721
Se 2a 0.261 0.000 0.484
Se 2a 0.150 0.000 0.072
Cl 2a 0.377 0.000 0.953
Li has 5 Se at 2.51–2.94 Å; La has 8 Se/Cl at 2.73–3.41 Å; Y has 7 Se at 2.81–3.16 Å; Ge has 4 Se at 2.28–2.45 Å.

VASP's OSZICAR for P2 at 2.5 GPa, and the stress from its OUTCAR, to which the script adds a correction for the finite basis (the Pulay stress):
       N       E                     dE             d eps       ncg     rms          rms(c)
DAV:   1    -0.244022831769E+03   -0.24402E+03   -0.33500E+00  6920   0.134E+01    0.229E+00
DAV:   2    -0.243991993679E+03    0.30838E-01   -0.34821E-01  8168   0.586E+00    0.219E+00
DAV:   3    -0.243990729421E+03    0.12643E-02   -0.46739E-02  7864   0.135E+00    0.147E+00
DAV:   4    -0.243990005610E+03    0.72381E-03   -0.10303E-02  8128   0.106E+00    0.581E-01
DAV:   5    -0.243990627216E+03   -0.62161E-03   -0.41310E-03  8112   0.378E-01    0.166E-01
DAV:   6    -0.243990648149E+03   -0.20933E-04   -0.35300E-04  7432   0.942E-02    0.177E-01
DAV:   7    -0.243990635771E+03    0.12379E-04   -0.68542E-05  6608   0.496E-02    0.962E-02
DAV:   8    -0.243990618863E+03    0.16908E-04   -0.67448E-05  7064   0.762E-02    0.329E-02
DAV:   9    -0.243990618468E+03    0.39461E-06   -0.12059E-05  4496   0.252E-02
   1 F= -.24399062E+03 E0= -.24399062E+03  d E =-.912181E-20
  in kB      25.14978    23.63111    24.64083     0.00000    -0.00000     0.24494
  external pressure =       24.47 kB  Pullay stress =        0.00 kB

P3 at 2.5 GPa, as DFT relaxed it:
Cm; a 29.564, b 3.814, c 6.937, α 90.0, β 93.2, γ 90.0
Li 2a 0.180 0.500 0.137
La 2a 0.277 0.500 0.633
Y 2a 0.492 0.000 0.605
Ge 2a 0.129 0.000 0.687
Ge 2a 0.490 0.500 0.059
Ge 2a 0.319 0.000 0.236
Se 2a 0.354 0.000 0.543
Se 2a 0.059 0.000 0.513
Se 2a 0.451 0.500 0.339
Se 2a 0.167 0.500 0.541
Se 2a 0.341 0.500 0.042
Se 2a 0.040 0.500 0.019
Se 2a 0.437 0.500 0.799
Se 2a 0.242 0.000 0.318
Se 2a 0.130 0.000 0.015
Cl 2a 0.241 0.000 0.864
Li has 5 Se at 2.53–2.88 Å; La has 8 Se/Cl at 2.74–3.33 Å; Y has 7 Se at 2.85–3.14 Å; Ge has 4 Se at 2.28–2.47 Å.

VASP's OSZICAR for P3 at 2.5 GPa, and the stress from its OUTCAR, to which the script adds a correction for the finite basis (the Pulay stress):
       N       E                     dE             d eps       ncg     rms          rms(c)
DAV:   1    -0.244032482109E+03   -0.24403E+03   -0.33591E+00  7072   0.138E+01    0.225E+00
DAV:   2    -0.243999979097E+03    0.32503E-01   -0.40686E-01  8160   0.601E+00    0.208E+00
DAV:   3    -0.243998352199E+03    0.16269E-02   -0.50194E-02  7824   0.146E+00    0.142E+00
DAV:   4    -0.243998613593E+03   -0.26139E-03   -0.99240E-03  8264   0.890E-01    0.556E-01
DAV:   5    -0.243999010189E+03   -0.39660E-03   -0.39394E-03  8064   0.454E-01    0.140E-01
DAV:   6    -0.243999021811E+03   -0.11622E-04   -0.66149E-04  7320   0.151E-01    0.153E-01
DAV:   7    -0.243999018252E+03    0.35587E-05   -0.15727E-04  7152   0.730E-02    0.670E-02
DAV:   8    -0.243999009232E+03    0.90200E-05   -0.28299E-05  5824   0.388E-02    0.407E-02
DAV:   9    -0.243999004708E+03    0.45237E-05   -0.93879E-06  3840   0.210E-02
   1 F= -.24399900E+03 E0= -.24399900E+03  d E =-.233031E-15
  in kB      25.22079    23.89448    24.60198     0.00000    -0.00000    -0.11533
  external pressure =       24.57 kB  Pullay stress =        0.00 kB

GeSe2 at 2.5 GPa, as DFT relaxed it:
I-42d; a 5.434, b 5.434, c 9.974, α 90.0, β 90.0, γ 90.0
Ge 4b 0.500 0.500 0.000
Se 8d 0.230 0.250 0.125
Ge has 4 Se at 2.36 Å.

VASP's OSZICAR for GeSe2 at 2.5 GPa, and the stress from its OUTCAR, to which the script adds a correction for the finite basis (the Pulay stress):
       N       E                     dE             d eps       ncg     rms          rms(c)
DAV:   1    -0.852639268049E+02   -0.85264E+02   -0.15931E+00  2112   0.193E+01    0.911E-01
DAV:   2    -0.852390011810E+02    0.24926E-01   -0.19110E-01  2216   0.811E+00    0.610E-01
DAV:   3    -0.852394030582E+02   -0.40188E-03   -0.24848E-02  2496   0.171E+00    0.427E-01
DAV:   4    -0.852396728139E+02   -0.26976E-03   -0.23822E-03  2296   0.584E-01    0.218E-01
DAV:   5    -0.852397953968E+02   -0.12258E-03   -0.28386E-04  2352   0.127E-01    0.706E-02
DAV:   6    -0.852397817925E+02    0.13604E-04   -0.18190E-05  1944   0.315E-02    0.199E-02
DAV:   7    -0.852397798912E+02    0.19013E-05   -0.15522E-06  1112   0.117E-02    0.713E-03
DAV:   8    -0.852397797250E+02    0.16619E-06   -0.64966E-07  1104   0.109E-02
   1 F= -.85239780E+02 E0= -.85239780E+02  d E =-.152347E-12
  in kB      24.40923    24.40923    24.42244     0.00000     0.00000     0.00000
  external pressure =       24.41 kB  Pullay stress =        0.00 kB

GeSe at 2.5 GPa, as DFT relaxed it:
Pnma; a 10.736, b 3.819, c 4.286, α 90.0, β 90.0, γ 90.0
Ge 4c 0.621 0.250 0.603
Se 4c 0.354 0.250 0.004
Ge has 3 Se at 2.54–2.56 Å.

VASP's OSZICAR for GeSe at 2.5 GPa, and the stress from its OUTCAR, to which the script adds a correction for the finite basis (the Pulay stress):
       N       E                     dE             d eps       ncg     rms          rms(c)
DAV:   1    -0.112004305397E+03   -0.11200E+03   -0.18690E+00  4920   0.155E+01    0.126E+00
DAV:   2    -0.111990767411E+03    0.13538E-01   -0.15392E-01  5328   0.547E+00    0.818E-01
DAV:   3    -0.111990475731E+03    0.29168E-03   -0.27135E-02  5560   0.207E+00    0.371E-01
DAV:   4    -0.111990860683E+03   -0.38495E-03   -0.29546E-03  5768   0.563E-01    0.166E-01
DAV:   5    -0.111990767042E+03    0.93641E-04   -0.29453E-04  6216   0.136E-01    0.512E-02
DAV:   6    -0.111990795408E+03   -0.28366E-04   -0.15951E-04  5056   0.179E-01    0.342E-02
DAV:   7    -0.111990782391E+03    0.13017E-04   -0.88688E-06  3488   0.269E-02    0.353E-03
DAV:   8    -0.111990786805E+03   -0.44135E-05   -0.14054E-06  2320   0.119E-02    0.870E-03
DAV:   9    -0.111990784390E+03    0.24147E-05   -0.54775E-07  2224   0.103E-02    0.218E-03
DAV:  10    -0.111990783751E+03    0.63954E-06   -0.25867E-07  2128   0.648E-03
   1 F= -.11199078E+03 E0= -.11199078E+03  d E =-.521530E-25
  in kB      24.67910    23.20142    27.77358     0.00000     0.00000     0.00000
  external pressure =       25.22 kB  Pullay stress =        0.00 kB

LiLa3GeSe7 at 2.5 GPa, as DFT relaxed it:
P63; a 10.647, b 10.647, c 6.005, α 90.0, β 90.0, γ 120.0
Li 2a 0.000 0.000 0.616
La 6c 0.358 0.132 0.873
Ge 2b 0.667 0.333 0.457
Se 2b 0.667 0.333 0.073
Se 6c 0.156 0.248 0.857
Se 6c 0.519 0.421 0.606
Li has 6 Se at 2.73–2.78 Å; La has 8 Se at 2.96–3.27 Å; Ge has 4 Se at 2.31–2.36 Å.

VASP's OSZICAR for LiLa3GeSe7 at 2.5 GPa, and the stress from its OUTCAR, to which the script adds a correction for the finite basis (the Pulay stress):
       N       E                     dE             d eps       ncg     rms          rms(c)
DAV:   1    -0.451633048507E+03   -0.45163E+03   -0.10458E+01  4296   0.188E+01    0.463E+00
DAV:   2    -0.451480558017E+03    0.15249E+00   -0.14055E+00  4264   0.168E+01    0.585E+00
DAV:   3    -0.451498706495E+03   -0.18148E-01   -0.23746E-01  4464   0.631E+00    0.528E+00
DAV:   4    -0.451394265538E+03    0.10444E+00   -0.46877E-01  4368   0.781E+00    0.440E+00
DAV:   5    -0.451417299306E+03   -0.23034E-01   -0.31391E-01  4464   0.457E+00    0.147E+00
DAV:   6    -0.451418047250E+03   -0.74794E-03   -0.71418E-02  4464   0.369E+00    0.106E+00
DAV:   7    -0.451405178426E+03    0.12869E-01   -0.62249E-02  4208   0.319E+00    0.379E-01
DAV:   8    -0.451407101700E+03   -0.19233E-02   -0.29686E-02  4464   0.189E+00    0.630E-01
DAV:   9    -0.451407323198E+03   -0.22150E-03   -0.76955E-03  4464   0.125E+00    0.741E-01
DAV:  10    -0.451407946490E+03   -0.62329E-03   -0.37926E-03  4456   0.551E-01    0.601E-01
DAV:  11    -0.451407799344E+03    0.14715E-03   -0.75307E-04  4232   0.417E-01    0.557E-01
DAV:  12    -0.451407430918E+03    0.36843E-03   -0.21071E-03  4320   0.436E-01    0.417E-01
DAV:  13    -0.451407635327E+03   -0.20441E-03   -0.69612E-04  4464   0.322E-01    0.450E-01
DAV:  14    -0.451407617821E+03    0.17506E-04   -0.37065E-04  4088   0.262E-01    0.398E-01
DAV:  15    -0.451407649021E+03   -0.31200E-04   -0.11325E-04  3328   0.174E-01    0.378E-01
DAV:  16    -0.451407743252E+03   -0.94231E-04   -0.31654E-04  4048   0.137E-01    0.336E-01
DAV:  17    -0.451407790684E+03   -0.47432E-04   -0.23450E-04  3984   0.125E-01    0.293E-01
DAV:  18    -0.451407707497E+03    0.83187E-04   -0.31676E-05  2680   0.100E-01    0.277E-01
DAV:  19    -0.451407632967E+03    0.74530E-04   -0.47576E-04  3720   0.148E-01    0.243E-01
DAV:  20    -0.451407667252E+03   -0.34284E-04   -0.10170E-04  3832   0.131E-01    0.201E-01
DAV:  21    -0.451407672128E+03   -0.48764E-05   -0.75824E-06  2104   0.625E-02
   1 F= -.45140767E+03 E0= -.45140767E+03  d E =-.386075E-18
  in kB      24.29503    24.29503    27.89384     0.00000     0.00000     0.00000
  external pressure =       25.49 kB  Pullay stress =        0.00 kB

LaSeCl at 2.5 GPa, as DFT relaxed it:
Pnma; a 7.516, b 4.307, c 9.003, α 90.0, β 90.0, γ 90.0
La 4c 0.258 0.250 0.869
Se 4c 0.458 0.250 0.173
Cl 4c 0.866 0.250 0.940
La has 9 Se/Cl at 2.89–3.22 Å.

VASP's OSZICAR for LaSeCl at 2.5 GPa, and the stress from its OUTCAR, to which the script adds a correction for the finite basis (the Pulay stress):
       N       E                     dE             d eps       ncg     rms          rms(c)
DAV:   1    -0.229633700825E+03   -0.22963E+03   -0.38044E+01  3752   0.911E+01    0.143E+01
DAV:   2    -0.228611825639E+03    0.10219E+01   -0.11183E+01  4184   0.352E+01    0.102E+01
DAV:   3    -0.227994699475E+03    0.61713E+00   -0.21323E+00  4204   0.129E+01    0.101E+01
DAV:   4    -0.227724586930E+03    0.27011E+00   -0.10953E+00  4284   0.924E+00    0.256E+00
DAV:   5    -0.227707686522E+03    0.16900E-01   -0.63053E-01  4352   0.704E+00    0.117E+00
DAV:   6    -0.227715820160E+03   -0.81336E-02   -0.10874E-01  4344   0.462E+00    0.114E+00
DAV:   7    -0.227723672402E+03   -0.78522E-02   -0.42920E-02  4344   0.204E+00    0.215E+00
DAV:   8    -0.227725118737E+03   -0.14463E-02   -0.97139E-03  4344   0.104E+00    0.877E-01
DAV:   9    -0.227715492537E+03    0.96262E-02   -0.37950E-02  3976   0.241E+00    0.442E-01
DAV:  10    -0.227716473401E+03   -0.98086E-03   -0.85610E-03  4216   0.898E-01    0.497E-01
DAV:  11    -0.227716522717E+03   -0.49316E-04   -0.84259E-04  4352   0.332E-01    0.500E-01
DAV:  12    -0.227716531730E+03   -0.90124E-05   -0.11406E-04  3568   0.171E-01    0.370E-01
DAV:  13    -0.227716585426E+03   -0.53696E-04   -0.41524E-04  4192   0.330E-01    0.119E-01
DAV:  14    -0.227716541807E+03    0.43619E-04   -0.10411E-04  3968   0.153E-01    0.120E-01
DAV:  15    -0.227716514998E+03    0.26808E-04   -0.14346E-04  3840   0.119E-01    0.445E-02
DAV:  16    -0.227716517476E+03   -0.24775E-05   -0.25816E-05  2928   0.608E-02
   1 F= -.22771652E+03 E0= -.22771652E+03  d E =-.966396E-21
  in kB      24.85585    24.37594    24.67933     0.00000     0.00000     0.00000
  external pressure =       24.64 kB  Pullay stress =        0.00 kB

LiCl at 2.5 GPa, as DFT relaxed it:
Fm-3m; a 4.986, b 4.986, c 4.986, α 90.0, β 90.0, γ 90.0
Li 4a 0.000 0.000 0.000
Cl 4b 0.500 0.000 0.000
Li has 6 Cl at 2.49 Å.

VASP's OSZICAR for LiCl at 2.5 GPa, and the stress from its OUTCAR, to which the script adds a correction for the finite basis (the Pulay stress):
       N       E                     dE             d eps       ncg     rms          rms(c)
DAV:   1    -0.140303426919E+02   -0.14030E+02   -0.29795E-01  1856   0.229E+00    0.120E+00
DAV:   2    -0.140261770453E+02    0.41656E-02   -0.19741E-02  2656   0.409E-01    0.795E-01
DAV:   3    -0.140270177220E+02   -0.84068E-03   -0.70239E-03  2288   0.248E-01    0.277E-01
DAV:   4    -0.140273249093E+02   -0.30719E-03   -0.39174E-04  2176   0.851E-02    0.126E-01
DAV:   5    -0.140274931447E+02   -0.16824E-03   -0.11892E-04  2256   0.608E-02    0.239E-02
DAV:   6    -0.140274988551E+02   -0.57104E-05   -0.93903E-07  2528   0.522E-03    0.724E-03
DAV:   7    -0.140275021473E+02   -0.32922E-05   -0.90348E-08  2208   0.156E-03    0.919E-04
DAV:   8    -0.140275023912E+02   -0.24389E-06   -0.45665E-09  1472   0.412E-04
   1 F= -.14027502E+02 E0= -.14027502E+02  d E =-.226955E-50
  in kB      23.92379    23.92379    23.92379     0.00000    -0.00000     0.00000
  external pressure =       23.92 kB  Pullay stress =        0.00 kB
